# A shear to the peak of the stress for F3-1: KRbTlV3Cl9

Its self-consistent runs, the preliminary ones and those for corrections included. Energies and band edges depend on the cutoff and k-points, and different programs and functionals share no zero. A gap that is reported also takes in k-points off these meshes
| Program | Functional | Cutoff (eV) | Cell | Å³/atom | k-points | Energy (eV) | Band edges on its mesh (eV) | Pressure (GPa) | Largest force (eV/Å) |
| --- | --- | --- | --- | --- | --- | --- | --- | --- | --- |
| Our DFT code | r2scan+rvv10 (spin) | 500 | Rb2K2Tl2V6Cl18 | 24.949 | 8 | −69591.32295 | 5.6225 8.0904 | −0.655 | 0.0303 |
| Our DFT code | r2scan+rvv10 (spin) | 500 | Rb2K2Tl2V6Cl18 | 24.327 | 8 | −69591.49869 | 5.9510 8.3409 | −0.001 | 0.0011 |
| Our DFT code | r2scan+rvv10 (spin) | 500 | Rb2K2Tl2V6Cl18 | 24.327 | 34 | −69591.49887 | 5.9510 8.2871 | −0.001 | 0.0011 |
| Our DFT code | r2scan+rvv10 (spin) | 500 | Rb2K2Tl2V6Cl18 | 24.327 | 16 | −69591.49781 | 5.9511 8.2799 | 0.000 | 0.0019 |
| Our DFT code | r2scan+rvv10 (spin) | 500 | Rb2K2Tl2V6Cl18 | 24.571 | 16 | −69591.48773 | 5.8383 8.1822 | −0.238 | 0.0013 |
| Our DFT code | r2scan+rvv10 (spin) | 500 | Rb2K2Tl2V6Cl18 | 24.571 | 16 | −69591.48827 | 5.8440 8.1804 | −0.237 | 0.0013 |
| Our DFT code | r2scan+rvv10 (spin) | 500 | Rb2K2Tl2V6Cl18 | 24.571 | 16 | −69591.48801 | 5.8475 8.1751 | −0.238 | 0.0009 |
| Our DFT code | r2scan+rvv10 (spin) | 500 | Rb2K2Tl2V6Cl18 | 24.327 | 16 | −69591.49712 | 5.9519 8.2809 | −0.001 | 0.0013 |
| Our DFT code | r2scan+rvv10 (spin) | 500 | Rb2K2Tl2V6Cl18 | 24.327 | 16 | −69591.49526 | 5.9492 8.2797 | 0.002 | 0.0008 |
| Our DFT code | r2scan+rvv10 (spin) | 500 | Rb2K2Tl2V6Cl18 | 24.328 | 16 | −69591.49783 | 5.9507 8.2798 | −0.000 | 0.0012 |
| Our DFT code | r2scan+rvv10 (spin) | 500 | Rb2K2Tl2V6Cl18 | 24.328 | 16 | −69591.48549 | 5.9543 8.2542 | 0.002 | 0.0013 |
| Our DFT code | r2scan+rvv10 (spin) | 500 | Rb2K2Tl2V6Cl18 | 24.330 | 16 | −69591.48557 | 5.9530 8.2534 | 0.002 | 0.0005 |
| Our DFT code | r2scan+rvv10 (spin) | 500 | Rb2K2Tl2V6Cl18 | 24.331 | 16 | −69591.48559 | 5.9521 8.2526 | −0.001 | 0.0007 |
| Our DFT code | r2scan+rvv10 (spin) | 500 | Rb2K2Tl2V6Cl18 | 24.328 | 16 | −69591.49496 | 5.9519 8.2721 | −0.001 | 0.0006 |
| Our DFT code | r2scan+rvv10 (spin) | 500 | Rb2K2Tl2V6Cl18 | 24.327 | 16 | −69591.49496 | 5.9520 8.2725 | 0.001 | 0.0013 |
| Our DFT code | r2scan+rvv10 (spin) | 500 | Rb2K2Tl2V6Cl18 | 24.326 | 16 | −69591.49070 | 5.9538 8.2631 | 0.001 | 0.0020 |
| Our DFT code | r2scan+rvv10 (spin) | 500 | Rb2K2Tl2V6Cl18 | 24.328 | 16 | −69591.49072 | 5.9530 8.2627 | 0.001 | 0.0016 |
| Our DFT code | r2scan+rvv10 (spin) | 500 | Rb2K2Tl2V6Cl18 | 24.328 | 16 | −69591.48555 | 5.9534 8.2539 | 0.004 | 0.0026 |
| Our DFT code | r2scan+rvv10 (spin) | 500 | Rb2K2Tl2V6Cl18 | 24.332 | 16 | −69591.48557 | 5.9518 8.2521 | −0.001 | 0.0015 |
| Our DFT code | r2scan+rvv10 (spin) | 500 | Rb2K2Tl2V6Cl18 | 24.337 | 16 | −69591.47981 | 5.9488 8.2441 | 0.004 | 0.0009 |
| Our DFT code | r2scan+rvv10 (spin) | 500 | Rb2K2Tl2V6Cl18 | 24.340 | 16 | −69591.47988 | 5.9478 8.2426 | −0.001 | 0.0004 |
| Our DFT code | r2scan+rvv10 (spin) | 500 | Rb2K2Tl2V6Cl18 | 24.340 | 16 | −69591.47994 | 5.9481 8.2426 | −0.002 | 0.0016 |
| Our DFT code | r2scan+rvv10 (spin) | 500 | Rb2K2Tl2V6Cl18 | 24.338 | 16 | −69591.47997 | 5.9500 8.2438 | 0.000 | 0.0024 |
| Our DFT code | r2scan+rvv10 (spin) | 500 | Rb2K2Tl2V6Cl18 | 24.343 | 16 | −69591.47380 | 5.9466 8.2379 | 0.003 | 0.0023 |
| Our DFT code | r2scan+rvv10 (spin) | 500 | Rb2K2Tl2V6Cl18 | 24.345 | 16 | −69591.47384 | 5.9465 8.2378 | −0.001 | 0.0006 |
| Our DFT code | r2scan+rvv10 (spin) | 500 | Rb2K2Tl2V6Cl18 | 24.351 | 16 | −69591.46706 | 5.9422 8.2354 | 0.006 | 0.0013 |
| Our DFT code | r2scan+rvv10 (spin) | 500 | Rb2K2Tl2V6Cl18 | 24.353 | 16 | −69591.46722 | 5.9425 8.2347 | −0.000 | 0.0003 |
| Our DFT code | r2scan+rvv10 (spin) | 500 | Rb2K2Tl2V6Cl18 | 24.361 | 16 | −69591.46000 | 5.9369 8.2344 | 0.007 | 0.0012 |
| Our DFT code | r2scan+rvv10 (spin) | 500 | Rb2K2Tl2V6Cl18 | 24.362 | 16 | −69591.46038 | 5.9380 8.2345 | 0.001 | 0.0009 |
| Our DFT code | r2scan+rvv10 (spin) | 500 | Rb2K2Tl2V6Cl18 | 24.357 | 16 | −69591.46053 | 5.9417 8.2372 | 0.001 | 0.0020 |
| Our DFT code | r2scan+rvv10 (spin) | 500 | Rb2K2Tl2V6Cl18 | 24.356 | 16 | −69591.46058 | 5.9431 8.2384 | 0.001 | 0.0010 |
| Our DFT code | r2scan+rvv10 (spin) | 500 | Rb2K2Tl2V6Cl18 | 24.351 | 16 | −69591.46057 | 5.9467 8.2423 | 0.005 | 0.0003 |
| Our DFT code | r2scan+rvv10 (spin) | 500 | Rb2K2Tl2V6Cl18 | 24.354 | 16 | −69591.46063 | 5.9453 8.2405 | 0.001 | 0.0003 |
| Our DFT code | r2scan+rvv10 (spin) | 500 | Rb2K2Tl2V6Cl18 | 24.356 | 16 | −69591.46061 | 5.9442 8.2396 | −0.001 | 0.0011 |
| Our DFT code | r2scan+rvv10 (spin) | 500 | Rb2K2Tl2V6Cl18 | 24.362 | 16 | −69591.45997 | 5.9366 8.2360 | 0.005 | 0.0006 |
| Our DFT code | r2scan+rvv10 (spin) | 500 | Rb2K2Tl2V6Cl18 | 24.357 | 16 | −69591.46060 | 5.9433 8.2391 | −0.002 | 0.0012 |
| Our DFT code | r2scan+rvv10 (spin) | 500 | Rb2K2Tl2V6Cl18 | 24.353 | 16 | −69591.46057 | 5.9453 8.2411 | 0.004 | 0.0026 |
| Our DFT code | r2scan+rvv10 (spin) | 500 | Rb2K2Tl2V6Cl18 | 24.356 | 16 | −69591.46060 | 5.9438 8.2395 | −0.000 | 0.0009 |
| Our DFT code | r2scan+rvv10 (spin) | 500 | Rb2K2Tl2V6Cl18 | 24.349 | 16 | −69591.47059 | 5.9446 8.2358 | −0.001 | 0.0013 |
| Our DFT code | r2scan+rvv10 (spin) | 500 | Rb2K2Tl2V6Cl18 | 24.354 | 16 | −69591.46330 | 5.9464 8.2372 | −0.011 | 0.0021 |
| Our DFT code | r2scan+rvv10 (spin) | 500 | Rb2K2Tl2V6Cl18 | 24.347 | 16 | −69591.46344 | 5.9495 8.2412 | −0.001 | 0.0009 |
| Our DFT code | r2scan+rvv10 (spin) | 500 | Rb2K2Tl2V6Cl18 | 24.346 | 16 | −69591.46349 | 5.9493 8.2411 | 0.000 | 0.0013 |
| Our DFT code | r2scan+rvv10 (spin) | 500 | Rb2K2Tl2V6Cl18 | 24.347 | 16 | −69591.46362 | 5.9485 8.2405 | 0.002 | 0.0015 |
| Our DFT code | r2scan+rvv10 (spin) | 500 | Rb2K2Tl2V6Cl18 | 24.349 | 16 | −69591.46328 | 5.9427 8.2379 | 0.016 | 0.0018 |
| Our DFT code | r2scan+rvv10 (spin) | 500 | Rb2K2Tl2V6Cl18 | 24.351 | 16 | −69591.46378 | 5.9451 8.2378 | 0.000 | 0.0019 |
| Our DFT code | r2scan+rvv10 (spin) | 500 | Rb2K2Tl2V6Cl18 | 24.352 | 16 | −69591.46382 | 5.9442 8.2369 | 0.000 | 0.0010 |
| Our DFT code | r2scan+rvv10 (spin) | 500 | Rb2K2Tl2V6Cl18 | 24.356 | 16 | −69591.46382 | 5.9409 8.2348 | 0.001 | 0.0013 |
| Our DFT code | r2scan+rvv10 (spin) | 500 | Rb2K2Tl2V6Cl18 | 24.354 | 16 | −69591.46384 | 5.9428 8.2360 | 0.000 | 0.0006 |
